# The study of a defect in HSE06 for S3: RbCu2BO3

Its self-consistent runs, the preliminary ones and those for corrections included. Energies and band edges depend on the cutoff and k-points, and different programs and functionals share no zero. A gap that is reported also takes in k-points off these meshes
| Program | Functional | Cutoff (eV) | Cell | Å³/atom | k-points | Energy (eV) | Band edges on its mesh (eV) | Pressure (GPa) | Largest force (eV/Å) |
| --- | --- | --- | --- | --- | --- | --- | --- | --- | --- |
| Our DFT code | r2scan+rvv10 | 500 | Rb4Cu8B4O12 | 16.027 | 10 | −73603.62254 | 6.2269 8.0711 | −0.107 | 0.0712 |
| Our DFT code | r2scan+rvv10 | 500 | Rb4Cu8B4O12 | 15.980 | 10 | −73603.62372 | 6.2596 8.1113 | −0.002 | 0.0052 |
| Our DFT code | r2scan+rvv10 | 500 | Rb4Cu8B4O12 | 15.980 | 24 | −73603.62391 | 6.2596 8.1113 | −0.002 | 0.0052 |
| Our DFT code | r2scan (the frozen core as stored) | 500 | Rb4Cu8B4O12 | 15.980 | 10 | −73622.43177 | 6.2857 8.1942 | 0.847 | 0.0668 |
| Our DFT code | r2scan (the frozen core as stored) | 500 | Rb4Cu8B4O12 | 15.980 | 24 | −73622.43195 | 6.2857 8.1942 | 0.847 | 0.0668 |
| Our DFT code | r2scan (the frozen core as stored) | 500 | Rb4Cu8B4O12 | 15.980 | 24 | −73622.43195 | 6.2857 8.1942 |  |  |
| Our DFT code | hse06 (the frozen core as stored) | 500 | Rb4Cu8B4O12 | 15.980 | 8 | −73514.59078 | 5.5895 8.6256 |  |  |
| Our DFT code | r2scan (the frozen core as stored) | 500 | Rb4Cu8B4O12 | 15.980 | 16 | −73622.43195 | 6.2857 8.1942 | 0.847 | 0.0668 |
| VASP | r2scan | 420 | Rb4Cu8B4O12 | 15.980 | 16 | −285.74979 |  | 0.336 | 0.0985 |
| VASP | r2scan+rvv10 | 420 | Rb4Cu8B4O12 | 15.980 | 16 | −279.44955 |  | −0.495 | 0.0786 |
| Our DFT code | r2scan | 500 | Rb4Cu8B4O12 | 15.980 | 10 | −73622.40705 | 6.2876 8.1962 | 0.885 | 0.0534 |
| Our DFT code | r2scan | 500 | Rb4Cu8B4O12 | 15.980 | 24 | −73622.40723 | 6.2876 8.1962 | 0.885 | 0.0534 |
| Our DFT code | r2scan | 500 | Rb4Cu8B4O12 | 15.980 | 10 | −73622.40705 | 6.2876 8.1962 |  |  |
| Our DFT code | r2scan | 500 | Rb4Cu8B4O12 | 15.980 | 23 | −73622.40729 | 6.2877 8.1962 |  |  |

Its other runs
| Program | Run | Functional | Cutoff or basis | Atoms | k-mesh | Charge | Energy (eV) | Levels round the gap (eV) |
| --- | --- | --- | --- | --- | --- | --- | --- | --- |
| VASP | supercell | pbesol | 420 eV | 84 | one point |  | −504.17973 | 0.822 0.940 2.913 3.079 |
| VASP | supercell | pbesol | 420 eV | 83 | one point | -1 | −497.66877 | 0.687 0.880 2.717 2.965 |
| VASP | supercell | pbesol | 420 eV | 83 | one point | -1 | −498.86057 | 0.713 0.876 2.768 3.016 |
| VASP | supercell | pbesol | 420 eV | 83 | one point | -1 | −498.85999 | 0.710 0.866 2.766 3.013 |
| VASP | supercell | pbesol | 420 eV | 83 | one point | -1 | −498.86136 | 0.715 0.870 2.771 3.015 |
| VASP | supercell | pbesol | 420 eV | 83 | one point | -1 | −498.47229 | 0.701 0.856 2.763 3.000 |
| VASP | supercell | pbesol | 420 eV | 83 | one point | +1 | −500.34704 | 0.447 0.549 0.660 2.743 |
| VASP | supercell | pbesol | 420 eV | 83 | one point | +1 | −500.34575 | 0.449 0.551 0.662 2.742 |
| VASP | supercell | pbesol | 420 eV | 83 | one point | +1 | −496.26403 | 0.690 0.878 2.131 2.561 |
| VASP | supercell | pbesol | 420 eV | 83 | one point | -1 | −498.84883 | 0.715 0.867 2.767 3.009 |
| VASP | supercell | pbesol | 420 eV | 83 | one point |  | −499.66938 | 0.585 0.696 2.763 2.980; 0.553 0.654 0.767 2.782 |
| VASP | supercell | pbesol | 420 eV | 83 | one point |  | −499.66431 | 0.589 0.698 2.760 2.973; 0.554 0.659 0.769 2.779 |
| VASP | supercell | pbesol | 420 eV | 83 | one point |  | −499.66583 | 0.583 0.695 2.764 2.985; 0.553 0.653 0.766 2.783 |
| VASP | supercell | r2scan+rvv10 | 420 eV | 84 | one point |  | −838.35301 | 0.782 0.899 3.072 3.244 |
| VASP | supercell | r2scan+rvv10 | 420 eV | 83 | one point | -1 | −826.69278 | 0.661 0.820 2.910 3.108 |
| VASP | supercell | r2scan+rvv10 | 420 eV | 83 | one point | +1 | −823.95147 | 0.654 0.854 2.439 2.763 |
| VASP | supercell distorted for a carrier | pbesol | 420 eV | 83 | one point | -1 | −498.67925 | 0.781 1.200 2.693 2.996 |
| VASP | supercell distorted for a carrier | r2scan+rvv10 | 420 eV | 83 | one point | -1 | −826.52658 | 0.659 1.133 2.840 3.131 |
| VASP | supercell | pbesol | 420 eV | 83 | one point | -1 | −498.86167 | 0.715 0.880 2.760 3.008 |
| VASP | supercell | pbesol | 420 eV | 84 | one point |  | −504.17517 | 0.819 0.939 2.915 3.082 |
| VASP | supercell | hse06 | 420 eV | 83 | one point | -1 | −561.81901 | −0.034 0.134 3.414 3.556 |
| VASP | supercell | hse06 | 420 eV | 84 | one point |  | −566.59529 | 0.088 0.220 3.597 3.692 |
| VASP | supercell | hse06 | 420 eV | 83 | one point |  | −562.17106 | −0.078 0.087 3.436 3.564; −0.063 0.092 0.608 3.494 |
